# A swap for F1-1: YScAl16Hg2O28

Its self-consistent runs, the preliminary ones and those for corrections included. Energies and band edges depend on the cutoff and k-points, and different programs and functionals share no zero. A gap that is reported also takes in k-points off these meshes
| Program | Functional | Cutoff (eV) | Cell | Å³/atom | k-points | Energy (eV) | Band edges on its mesh (eV) | Pressure (GPa) | Largest force (eV/Å) |
| --- | --- | --- | --- | --- | --- | --- | --- | --- | --- |
| Our DFT code | r2scan+rvv10 | 500 | Y1Hg2Sc1Al16O28 | 10.688 | 10 | −58275.95551 | 7.2042 10.5802 | 0.254 | 0.0424 |
| Our DFT code | r2scan+rvv10 | 500 | Y1Hg2Sc1Al16O28 | 10.702 | 10 | −58275.95665 | 7.1882 10.5664 | −0.005 | 0.0044 |
| Our DFT code | r2scan+rvv10 | 500 | Y1Hg2Sc1Al16O28 | 10.702 | 38 | −58275.95668 | 7.1768 10.5833 | −0.005 | 0.0044 |
| Our DFT code | r2scan+rvv10 | 500 | Y2Hg4Al32Sc2O56 | 10.702 | 6 | −116550.96037 | 7.2554 10.5138 | −0.998 | 0.0204 |
| Our DFT code | r2scan+rvv10 (spin) | 500 | Y2Hg4Al32Sc2O56 | 10.702 | 6 | −116550.96037 | 7.2554 10.5138 | −0.998 | 0.0204 |
| Our DFT code | r2scan+rvv10 | 500 | Y2Hg4Al32Sc2O56 | 10.702 | 6 | −116551.38936 | 7.2814 10.6715 | −0.256 | 0.0099 |
| Our DFT code | r2scan+rvv10 (spin) | 500 | Y2Hg4Al32Sc2O56 | 10.702 | 6 | −116551.38936 | 7.2814 10.6715 | −0.256 | 0.0098 |
| Our DFT code | r2scan+rvv10 | 500 | Y2Hg4Sc2Al32O56 | 10.702 | 6 | −116551.29339 | 7.2692 10.7114 | −0.236 | 0.0041 |
| Our DFT code | r2scan+rvv10 (spin) | 500 | Y2Hg4Sc2Al32O56 | 10.702 | 6 | −116551.29339 | 7.2692 10.7114 | −0.236 | 0.0041 |
| Our DFT code | r2scan+rvv10 | 500 | Y1Hg2Sc1Al16O28 | 10.702 | 28 | −58275.95670 | 7.1664 10.5741 | −0.005 | 0.0044 |
| Our DFT code | r2scan+rvv10 | 500 | Y1Hg2Sc1Al16O28 | 10.702 | 10 | −58275.95665 | 7.1882 10.5664 |  |  |
| Our DFT code | r2scan+rvv10 | 500 | Y1Hg2Sc1Al16O28 | 10.702 | 10 | −58275.95609 | 7.1752 10.5493 | −0.006 | 0.0038 |
| Our DFT code | r2scan+rvv10 | 500 | Y2Hg4Al32Sc2O56 | 10.702 | 14 | −116551.39063 | 7.2514 10.7213 | −0.255 | 0.0103 |
| Our DFT code | r2scan+rvv10 | 500 | Y2Hg4Sc2Al32O56 | 10.702 | 14 | −116551.29467 | 7.2409 10.7406 | −0.236 | 0.0052 |
| Our DFT code | r2scan+rvv10 | 500 | Y2Hg4Sc2Al32O56 | 10.702 | 6 | −116551.91209 | 7.1773 10.5509 | −0.006 | 0.0111 |
| Our DFT code | r2scan+rvv10 | 500 | Y2Al32Hg4Sc2O56 | 10.702 | 6 | −116548.05180 | 7.0911 9.6518 | −0.343 | 0.0196 |
| Our DFT code | r2scan+rvv10 (spin) | 500 | Y2Al32Hg4Sc2O56 | 10.702 | 6 | −116548.05180 | 7.0911 9.6518 | −0.343 | 0.0197 |
| Our DFT code | r2scan+rvv10 | 500 | Y2Hg4Al32Sc2O56 | 10.702 | 6 | −116548.00279 | 7.5181 9.4778 | −0.892 | 0.0036 |
| Our DFT code | r2scan+rvv10 (spin) | 500 | Y2Hg4Al32Sc2O56 | 10.702 | 6 | −116548.00279 | 7.5181 9.4778 | −0.892 | 0.0039 |
| Our DFT code | r2scan+rvv10 | 500 | Y2Al32Hg4Sc2O56 | 10.702 | 14 | −116548.05248 | 7.0798 9.6871 | −0.343 | 0.0196 |
| Our DFT code | r2scan+rvv10 | 500 | Y2Hg4Al32Sc2O56 | 10.702 | 14 | −116548.00313 | 7.5112 9.4793 | −0.892 | 0.0040 |
| Our DFT code | r2scan+rvv10 | 500 | Y2Hg4Sc2Al32O56 | 10.702 | 6 | −116551.91205 | 7.1760 10.5509 | −0.007 | 0.0069 |
